# A search for the voltage window for F1-1: LiCrGaCuCl6

Its self-consistent runs, the preliminary ones and those for corrections included. Energies and band edges depend on the cutoff and k-points, and different programs and functionals share no zero
| Program | Functional | Cutoff (eV) | Cell | Å³/atom | k-points | Energy (eV) | Pressure (GPa) | Largest force (eV/Å) |
| --- | --- | --- | --- | --- | --- | --- | --- | --- |
| VASP | r2scan+rvv10 (spin) | 500 | Cr2Cl6 | 23.656 | 5 | −79.96390 |  | 0.0427 |
| VASP | r2scan+rvv10 (spin) | 600 | Cr2Cl6 | 22.091 | 5 | −80.05509 | −0.006 | 0.0027 |
| VASP | r2scan+rvv10 | 500 | Cr2Cl6 | 22.091 | 5 | −74.74165 |  | 0.5125 |
| VASP | r2scan+rvv10 (spin) | 500 | Cr2Cl6 | 22.091 | 5 | −80.00687 |  | 0.0046 |
| VASP | r2scan+rvv10 (spin) | 500 | Cr2Cl6 | 22.091 | 5 | −79.98528 |  | 0.0214 |
| VASP | r2scan+rvv10 (spin) | 500 | Cr4Cl12 | 22.091 | 4 | −160.01403 |  | 0.0087 |
| VASP | r2scan+rvv10 (spin) | 500 | Cr2Cl6 | 22.091 | 8 | −80.00793 |  | 0.0039 |
| VASP | r2scan+rvv10 (spin) | 500 | Cr4Cl12 | 22.091 | 4 | −159.97107 |  | 0.0212 |
| VASP | r2scan+rvv10 (spin) | 600 | Cr2Cl6 | 22.091 | 23 | −80.05473 | 0.097 | 0.0022 |
| VASP | r2scan+rvv10 (spin) | 500 | Ga2Cu6 | 12.082 | 12 | −86.15784 |  | 0.0960 |
| VASP | r2scan+rvv10 | 600 | Ga2Cu6 | 11.955 | 15 | −86.08307 | 0.116 | 0.0033 |
| VASP | r2scan+rvv10 (spin) | 500 | Ga2Cu6 | 11.955 | 35 | −86.12575 |  | 0.0041 |
| VASP | r2scan+rvv10 | 500 | Ga2Cu6 | 11.955 | 35 | −86.12575 |  | 0.0030 |
| VASP | r2scan+rvv10 | 600 | Ga2Cu6 | 11.955 | 60 | −86.16151 | 0.212 | 0.0061 |
| VASP | r2scan+rvv10 (spin) | 500 | Li5Cr1Cl8 | 18.702 | 8 | −110.18000 |  | 0.0606 |
| VASP | r2scan+rvv10 (spin) | 600 | Li5Cr1Cl8 | 18.494 | 7 | −110.24161 | 0.006 | 0.0023 |
| VASP | r2scan+rvv10 | 500 | Li5Cr1Cl8 | 18.494 | 7 | −107.11389 |  | 0.2656 |
| VASP | r2scan+rvv10 (spin) | 500 | Li5Cr1Cl8 | 18.494 | 7 | −110.18581 |  | 0.0249 |
| VASP | r2scan+rvv10 (spin) | 500 | Li10Cr2Cl16 | 18.494 | 6 | −220.37652 |  | 0.0048 |
| VASP | r2scan+rvv10 (spin) | 500 | Li5Cr1Cl8 | 18.494 | 10 | −110.18655 |  | 0.0251 |
| VASP | r2scan+rvv10 (spin) | 600 | Li5Cr1Cl8 | 18.494 | 18 | −110.24190 | 0.049 | 0.0028 |
| VASP | r2scan+rvv10 (spin) | 500 | Li4Ga4Cl16 | 25.151 | 5 | −191.29843 |  | 0.0605 |
| VASP | r2scan+rvv10 | 600 | Li4Ga4Cl16 | 23.249 | 5 | −191.50740 | 0.001 | 0.0179 |
| VASP | r2scan+rvv10 | 600 | Li4Ga4Cl16 | 23.249 | 15 | −191.50814 | 0.062 | 0.0130 |
| VASP | r2scan+rvv10 (spin) | 500 | Cu4Ga4 | 14.152 | 18 | −87.12125 |  | 0.0882 |
| VASP | r2scan+rvv10 | 600 | Cu4Ga4 | 13.973 | 26 | −87.11337 | 0.062 | 0.0152 |
| VASP | r2scan+rvv10 (spin) | 500 | Cu4Ga4 | 13.973 | 70 | −87.10905 |  | 0.0281 |
| VASP | r2scan+rvv10 | 500 | Cu4Ga4 | 13.973 | 70 | −87.10904 |  | 0.0279 |
| VASP | r2scan+rvv10 | 600 | Cu4Ga4 | 13.973 | 119 | −87.08307 | −0.014 | 0.0324 |
| VASP | r2scan+rvv10 (spin) | 500 | Ga16Cu36 | 12.451 | 4 | −562.01043 |  | 0.1282 |
| VASP | r2scan+rvv10 | 600 | Ga16Cu36 | 12.279 | 4 | −561.84603 | 0.082 | 0.0046 |
| VASP | r2scan+rvv10 (spin) | 500 | Ga16Cu36 | 12.279 | 8 | −562.27230 |  | 0.0287 |
| VASP | r2scan+rvv10 | 500 | Ga16Cu36 | 12.279 | 8 | −562.27230 |  | 0.0285 |
| VASP | r2scan+rvv10 | 600 | Ga16Cu36 | 12.279 | 10 | −561.97531 | 0.105 | 0.0189 |
| VASP | r2scan+rvv10 (spin) | 500 | Ga2Cl4 | 33.356 | 13 | −52.08008 |  | 0.0808 |
| VASP | r2scan+rvv10 | 600 | Ga2Cl4 | 26.085 | 14 | −52.34319 | 0.002 | 0.0257 |
| VASP | r2scan+rvv10 | 600 | Ga2Cl4 | 26.061 | 14 | −52.34867 | −0.008 | 0.0055 |
| VASP | r2scan+rvv10 | 600 | Ga2Cl4 | 26.061 | 74 | −52.34897 | 0.055 | 0.0069 |
| VASP | r2scan+rvv10 (spin) | 500 | Ga2Cl6 | 32.870 | 9 | −66.98018 |  | 0.0373 |
| VASP | r2scan+rvv10 | 600 | Ga2Cl6 | 28.498 | 7 | −67.10077 | −0.029 | 0.0102 |
| VASP | r2scan+rvv10 | 600 | Ga2Cl6 | 28.498 | 34 | −67.10156 | 0.009 | 0.0122 |
| VASP | r2scan+rvv10 (spin) | 500 | Ga1Cu18 | 11.629 | 6 | −201.22770 |  | 0.0593 |
| VASP | r2scan+rvv10 | 600 | Ga1Cu18 | 11.425 | 10 | −201.45563 | 0.137 | 0.0044 |
| VASP | r2scan+rvv10 (spin) | 500 | Ga1Cu18 | 11.425 | 23 | −201.40462 |  | 0.0263 |
| VASP | r2scan+rvv10 | 500 | Ga1Cu18 | 11.425 | 23 | −201.40460 |  | 0.0258 |
| VASP | r2scan+rvv10 | 600 | Ga1Cu18 | 11.425 | 44 | −201.24582 | 0.014 | 0.0205 |
| VASP | r2scan+rvv10 (spin) | 500 | Cr2Cl6 | 23.791 | 10 | −79.95654 |  | 0.0726 |
| VASP | r2scan+rvv10 (spin) | 600 | Cr2Cl6 | 22.180 | 10 | −80.05294 | 0.008 | 0.0050 |
| VASP | r2scan+rvv10 | 500 | Cr2Cl6 | 22.180 | 10 | −74.76014 |  | 0.4716 |
| VASP | r2scan+rvv10 (spin) | 500 | Cr2Cl6 | 22.180 | 10 | −80.00566 |  | 0.0053 |
| VASP | r2scan+rvv10 (spin) | 500 | Cr2Cl6 | 22.180 | 10 | −79.98527 |  | 0.0254 |
| VASP | r2scan+rvv10 (spin) | 500 | Cr4Cl12 | 22.180 | 6 | −159.99714 |  | 0.0338 |
| VASP | r2scan+rvv10 (spin) | 500 | Cr2Cl6 | 22.180 | 11 | −80.00527 |  | 0.0061 |
| VASP | r2scan+rvv10 (spin) | 500 | Cr4Cl12 | 22.180 | 6 | −159.97906 |  | 0.0305 |
| VASP | r2scan+rvv10 (spin) | 500 | Cr4Cl12 | 22.180 | 6 | −160.00964 |  | 0.0100 |
| VASP | r2scan+rvv10 (spin) | 600 | Cr2Cl6 | 22.180 | 39 | −80.05272 | 0.092 | 0.0058 |
| VASP | r2scan+rvv10 (spin) | 500 | Li6Cl12Cr2 | 19.256 | 6 | −163.99464 |  | 0.0492 |
| VASP | r2scan+rvv10 (spin) | 600 | Li6Cl12Cr2 | 18.988 | 4 | −164.09582 | 0.024 | 0.0060 |
| VASP | r2scan+rvv10 | 500 | Li6Cl12Cr2 | 18.988 | 6 | −158.05111 |  | 0.2536 |
| VASP | r2scan+rvv10 (spin) | 500 | Li6Cl12Cr2 | 18.988 | 6 | −164.01004 |  | 0.0143 |
| VASP | r2scan+rvv10 (spin) | 500 | Li6Cl12Cr2 | 18.988 | 6 | −164.00821 |  | 0.0142 |
| VASP | r2scan+rvv10 (spin) | 500 | Li12Cl24Cr4 | 18.988 | 10 | −328.02078 |  | 0.0074 |
| VASP | r2scan+rvv10 (spin) | 500 | Li6Cl12Cr2 | 18.988 | 8 | −164.01019 |  | 0.0144 |
| VASP | r2scan+rvv10 (spin) | 600 | Li6Cl12Cr2 | 18.988 | 12 | −164.09764 | 0.134 | 0.0070 |
| VASP | r2scan+rvv10 (spin) | 500 | Li8Ga8Cl24 | 22.682 | 4 | −322.61006 |  | 0.1034 |
| VASP | r2scan+rvv10 | 600 | Li8Ga8Cl24 | 21.819 | 3 | −322.80902 | 0.041 | 0.0101 |
| VASP | r2scan+rvv10 | 600 | Li8Ga8Cl24 | 21.819 | 12 | −322.80482 | 0.111 | 0.0217 |
| VASP | r2scan+rvv10 (spin) | 500 | Ga1Cu15 | 11.650 | 9 | −169.51603 |  | 0.0997 |
| VASP | r2scan+rvv10 | 600 | Ga1Cu15 | 11.460 | 10 | −169.47918 | 0.093 | 0.0059 |
| VASP | r2scan+rvv10 (spin) | 500 | Ga1Cu15 | 11.460 | 26 | −169.77669 |  | 0.0350 |
| VASP | r2scan+rvv10 | 500 | Ga1Cu15 | 11.460 | 26 | −169.77667 |  | 0.0341 |
| VASP | r2scan+rvv10 | 600 | Ga1Cu15 | 11.460 | 40 | −169.63618 | −0.001 | 0.0354 |
| VASP | r2scan+rvv10 (spin) | 500 | Ga1Cu5 | 11.941 | 12 | −64.12941 |  | 0.0009 |
| VASP | r2scan+rvv10 | 600 | Ga1Cu5 | 11.731 | 15 | −64.17607 | 0.127 | 0.0007 |
| VASP | r2scan+rvv10 (spin) | 500 | Ga1Cu5 | 11.731 | 40 | −64.24060 |  | 0.0951 |
| VASP | r2scan+rvv10 | 500 | Ga1Cu5 | 11.731 | 40 | −64.24058 |  | 0.0953 |
| VASP | r2scan+rvv10 | 600 | Ga1Cu5 | 11.731 | 72 | −64.19735 | −0.143 | 0.0882 |
| VASP | r2scan+rvv10 (spin) | 500 | Cr1Ga2Cl8 | 30.711 | 9 | −99.30820 |  | 0.1324 |
| VASP | r2scan+rvv10 (spin) | 600 | Cr1Ga2Cl8 | 26.145 | 6 | −99.52148 | 0.005 | 0.0194 |
| VASP | r2scan+rvv10 (spin) | 600 | Cr1Ga2Cl8 | 26.003 | 8 | −99.52511 | 0.007 | 0.0124 |
| VASP | r2scan+rvv10 (spin) | 500 | Cr2Ga4Cl16 | 26.003 | 7 | −198.97458 |  | 0.0095 |
| VASP | r2scan+rvv10 (spin) | 500 | Cr1Ga2Cl8 | 26.003 | 11 | −99.48649 |  | 0.0415 |
| VASP | r2scan+rvv10 (spin) | 500 | Cr1Ga2Cl8 | 26.003 | 8 | −99.48570 |  | 0.0417 |
| VASP | r2scan+rvv10 (spin) | 600 | Cr1Ga2Cl8 | 26.003 | 23 | −99.52568 | 0.085 | 0.0128 |
| VASP | r2scan+rvv10 (spin) | 500 | Cr1Ga2Cl8 | 30.711 | 17 | −99.30793 |  | 0.1323 |
| VASP | r2scan+rvv10 (spin) | 500 | Cr2Ga4Cl16 | 30.711 | 9 | −198.61752 |  | 0.1360 |
| VASP | r2scan+rvv10 (spin) | 500 | Cr1Ga2Cl8 | 30.711 | 18 | −99.30812 |  | 0.1325 |
